# A search for the full decomposition for F1-1: Ti6Sn2PbBr36

Its self-consistent runs, the preliminary ones and those for corrections included. Energies and band edges depend on the cutoff and k-points, and different programs and functionals share no zero
| Program | Functional | Cutoff (eV) | Cell | Å³/atom | k-points | Energy (eV) | Pressure (GPa) | Largest force (eV/Å) |
| --- | --- | --- | --- | --- | --- | --- | --- | --- |
| VASP | r2scan+rvv10 (spin) | 500 | Pb4Br8 | 31.817 | 8 | −339.42451 |  | 0.0451 |
| VASP | r2scan+rvv10 | 600 | Pb4Br8 | 30.312 | 6 | −339.47095 | 0.033 | 0.0109 |
| VASP | r2scan+rvv10 | 600 | Pb4Br8 | 30.312 | 18 | −339.50761 | −0.004 | 0.0193 |
| VASP | r2scan+rvv10 (spin) | 500 | Sn4Br16 | 39.687 | 5 | −321.05590 |  | 0.0317 |
| VASP | r2scan+rvv10 | 600 | Sn4Br16 | 35.707 | 4 | −321.23352 | 0.044 | 0.0180 |
| VASP | r2scan+rvv10 | 600 | Sn4Br16 | 35.707 | 13 | −321.25049 | 0.040 | 0.0209 |
| VASP | r2scan+rvv10 (spin) | 500 | Ti8Br32 | 38.163 | 2 | −590.49854 |  | 0.1229 |
| VASP | r2scan+rvv10 | 600 | Ti8Br32 | 34.184 | 2 | −590.97671 | −0.008 | 0.0017 |
| VASP | r2scan+rvv10 | 600 | Ti8Br32 | 34.184 | 4 | −590.97827 | 0.026 | 0.0019 |
| VASP | r2scan+rvv10 (spin) | 500 | Ti12Pb10 | 20.439 | 6 | −737.61113 |  | 0.0668 |
| VASP | r2scan+rvv10 (spin) | 600 | Ti12Pb10 | 20.244 | 9 | −737.85003 | 0.014 | 0.0088 |
| VASP | r2scan+rvv10 | 500 | Ti12Pb10 | 20.244 | 16 | −737.57985 |  | 0.0275 |
| VASP | r2scan+rvv10 (spin) | 500 | Ti12Pb10 | 20.244 | 16 | −737.64919 |  | 0.0164 |
| VASP | r2scan+rvv10 (spin) | 500 | Ti12Pb10 | 20.244 | 16 | −737.57942 |  | 0.0259 |
| VASP | r2scan+rvv10 (spin) | 500 | Ti12Pb10 | 20.244 | 28 | −737.57978 |  | 0.0262 |
| VASP | r2scan+rvv10 (spin) | 600 | Ti12Pb10 | 20.244 | 20 | −737.87762 | 0.076 | 0.0496 |
| VASP | r2scan+rvv10 (spin) | 500 | Ti4Sn2 | 18.134 | 12 | −110.56018 |  | 0.0000 |
| VASP | r2scan+rvv10 (spin) | 600 | Ti4Sn2 | 18.063 | 15 | −110.60864 | 0.004 | 0.0000 |
| VASP | r2scan+rvv10 | 500 | Ti4Sn2 | 18.063 | 32 | −110.55386 |  | 0.0000 |
| VASP | r2scan+rvv10 (spin) | 500 | Ti4Sn2 | 18.063 | 32 | −110.54523 |  | 0.0000 |
| VASP | r2scan+rvv10 (spin) | 500 | Ti4Sn2 | 18.063 | 32 | −110.54544 |  | 0.0000 |
| VASP | r2scan+rvv10 (spin) | 500 | Ti4Sn2 | 18.063 | 32 | −110.55367 |  | 0.0001 |
| VASP | r2scan+rvv10 | 600 | Ti4Sn2 | 18.063 | 32 | −110.62024 | −0.363 | 0.0000 |
| VASP | r2scan+rvv10 (spin) | 500 | Ti6Sn2 | 17.799 | 6 | −140.80090 |  | 0.0000 |
| VASP | r2scan+rvv10 (spin) | 600 | Ti6Sn2 | 17.841 | 8 | −140.84074 | −0.021 | 0.0000 |
| VASP | r2scan+rvv10 | 500 | Ti6Sn2 | 17.841 | 19 | −140.57089 |  | 0.0000 |
| VASP | r2scan+rvv10 (spin) | 500 | Ti6Sn2 | 17.841 | 19 | −140.69584 |  | 0.0000 |
| VASP | r2scan+rvv10 (spin) | 500 | Ti6Sn2 | 17.841 | 35 | −140.59447 |  | 0.0419 |
| VASP | r2scan+rvv10 (spin) | 500 | Ti12Sn4 | 17.841 | 24 | −281.26601 |  | 0.2298 |
| VASP | r2scan+rvv10 (spin) | 600 | Ti6Sn2 | 17.841 | 28 | −140.80191 | 0.281 | 0.0000 |
